# More states and competing phases in DFT: BaMgZnCd2O5

DFT here is VASP in r²SCAN+rVV10.

BaO2, as DFT relaxed it:
I4/mmm; a 3.794, b 3.794, c 6.819, α 90.0, β 90.0, γ 90.0
Ba 2a 0.000 0.000 0.000
O 4e 0.500 0.500 0.891
Ba has 10 O at 2.67–2.78 Å; O–O contacts of 1.48 Å.

The relaxation of BaO2 on the coarser k-mesh, printed by the script:
step  energy/eV  volume/Å³  force/(eV/Å)  pressure/GPa  cycles
   1  -45.37261     49.454        0.0155        -0.645       8
   2  -45.37338     49.069        0.0003        -0.002      10

VASP's OSZICAR for BaO2, on the final 7×7×7 k-mesh:
       N       E                     dE             d eps       ncg     rms          rms(c)
DAV:   1    -0.453811929494E+02   -0.45381E+02   -0.69785E-01  2832   0.540E+00    0.791E-01
DAV:   2    -0.453733070226E+02    0.78859E-02   -0.39231E-02  4416   0.144E+00    0.406E-01
DAV:   3    -0.453731834267E+02    0.12360E-03   -0.22042E-03  3552   0.250E-01    0.203E-01
DAV:   4    -0.453732996234E+02   -0.11620E-03   -0.46403E-04  4192   0.190E-01    0.245E-02
DAV:   5    -0.453733103612E+02   -0.10738E-04   -0.86177E-05  3776   0.539E-02    0.148E-02
DAV:   6    -0.453733111661E+02   -0.80495E-06   -0.13973E-05  4112   0.263E-02    0.284E-03
DAV:   7    -0.453733119240E+02   -0.75788E-06   -0.55682E-07  2800   0.468E-03
   1 F= -.45373312E+02 E0= -.45373312E+02  d E =-.821645E-30

ZnO, as DFT relaxed it:
P63mc; a 3.231, b 3.231, c 5.201, α 90.0, β 90.0, γ 120.0
Zn 2b 0.667 0.333 0.500
O 2b 0.667 0.333 0.880
Zn has 4 O at 1.97–1.98 Å.

The relaxation of ZnO on the coarser k-mesh, printed by the script:
step  energy/eV  volume/Å³  force/(eV/Å)  pressure/GPa  cycles
   1  -35.15501     47.151        0.0141        -0.462       9
   2  -35.15548     47.012        0.0008        -0.015      11

VASP's OSZICAR for ZnO, on the final 8×8×5 k-mesh:
       N       E                     dE             d eps       ncg     rms          rms(c)
DAV:   1    -0.352203910836E+02   -0.35220E+02   -0.76944E-01  2976   0.310E+01    0.152E+00
DAV:   2    -0.351567958827E+02    0.63595E-01   -0.28610E-01  2848   0.243E+01    0.200E-01
DAV:   3    -0.351580750986E+02   -0.12792E-02   -0.52860E-03  2896   0.225E+00    0.146E-01
DAV:   4    -0.351578914423E+02    0.18366E-03   -0.57562E-04  3312   0.574E-01    0.425E-02
DAV:   5    -0.351578081302E+02    0.83312E-04   -0.74309E-05  2912   0.190E-01    0.804E-03
DAV:   6    -0.351578059614E+02    0.21689E-05   -0.10452E-05  3248   0.484E-02    0.695E-03
DAV:   7    -0.351578141409E+02   -0.81795E-05   -0.17866E-06  1840   0.248E-02    0.132E-03
DAV:   8    -0.351578125444E+02    0.15965E-05   -0.32413E-07  1744   0.707E-03    0.376E-04
DAV:   9    -0.351578118509E+02    0.69348E-06   -0.70229E-08  1424   0.717E-03
   1 F= -.35157812E+02 E0= -.35157812E+02  d E =-.109738E-28

BaCdO2, as DFT relaxed it:
Pnma; a 6.135, b 3.654, c 11.916, α 90.0, β 90.0, γ 90.0
Ba 4c 0.898 0.250 0.858
Cd 4c 0.407 0.750 0.893
O 4c 0.781 0.250 0.517
O 4c 0.354 0.250 0.249
Ba has 7 O at 2.71–2.85 Å; Cd has 5 O at 2.24–2.42 Å.

The relaxation of BaCdO2 on the coarser k-mesh, printed by the script:
step   energy/eV  volume/Å³  force/(eV/Å)  pressure/GPa  cycles
   1  -268.36683    270.196        0.0395        -1.096       9
   2   -268.3819    267.127        0.0072         0.005      11

VASP's OSZICAR for BaCdO2, on the final 6×4×2 k-mesh:
       N       E                     dE             d eps       ncg     rms          rms(c)
DAV:   1    -0.268787294322E+03   -0.26879E+03   -0.88452E+00  6120   0.227E+01    0.539E+00
DAV:   2    -0.268380947830E+03    0.40635E+00   -0.17534E+00  6384   0.110E+01    0.120E+00
DAV:   3    -0.268386110601E+03   -0.51628E-02   -0.15816E-01  6584   0.244E+00    0.621E-01
DAV:   4    -0.268384530819E+03    0.15798E-02   -0.15956E-02  7360   0.819E-01    0.355E-01
DAV:   5    -0.268384565767E+03   -0.34949E-04   -0.29845E-03  6248   0.356E-01    0.698E-02
DAV:   6    -0.268384590160E+03   -0.24392E-04   -0.35474E-04  7144   0.126E-01    0.457E-02
DAV:   7    -0.268384613874E+03   -0.23714E-04   -0.58131E-05  5784   0.740E-02    0.211E-02
DAV:   8    -0.268384611803E+03    0.20711E-05   -0.17623E-05  4360   0.487E-02
   1 F= -.26838461E+03 E0= -.26838461E+03  d E =-.919062E-11

Mg31ZnO32, as DFT relaxed it:
Pm-3m; a 8.378, b 8.378, c 8.378, α 90.0, β 90.0, γ 90.0
Mg 3d 0.000 0.500 0.000
Mg 3c 0.000 0.500 0.500
Mg 1b 0.500 0.500 0.500
Mg 12i 0.250 0.250 0.000
Mg 12j 0.250 0.250 0.500
Zn 1a 0.000 0.000 0.000
O 6e 0.000 0.000 0.253
O 12h 0.000 0.500 0.250
O 6f 0.500 0.500 0.250
O 8g 0.250 0.250 0.250
Mg has 6 O at 2.07–2.10 Å; Zn has 6 O at 2.12 Å.

The relaxation of Mg31ZnO32 on the coarser k-mesh, printed by the script:
step   energy/eV  volume/Å³  force/(eV/Å)  pressure/GPa  cycles
   1  -510.13744    594.523        0.0634        -1.799       8
   2   -510.1726    588.143        0.0038         0.087       8

VASP's OSZICAR for Mg31ZnO32, on the final 3×3×3 k-mesh:
       N       E                     dE             d eps       ncg     rms          rms(c)
DAV:   1    -0.510246878552E+03   -0.51025E+03   -0.91828E+00  2400   0.153E+01    0.203E+00
DAV:   2    -0.510189498244E+03    0.57380E-01   -0.28580E-01  2820   0.550E+00    0.114E+00
DAV:   3    -0.510176331184E+03    0.13167E-01   -0.49865E-02  2670   0.979E-01    0.560E-01
DAV:   4    -0.510175142040E+03    0.11891E-02   -0.12822E-02  2580   0.684E-01    0.140E-01
DAV:   5    -0.510174478977E+03    0.66306E-03   -0.18812E-03  2700   0.194E-01    0.241E-02
DAV:   6    -0.510174523488E+03   -0.44510E-04   -0.15006E-04  2610   0.527E-02    0.178E-02
DAV:   7    -0.510174525437E+03   -0.19495E-05   -0.69311E-06  1335   0.190E-02
   1 F= -.51017453E+03 E0= -.51017453E+03  d E =-.809927E-20

Ba2ZnO3, as DFT relaxed it:
C2/c; a 5.804, b 11.333, c 12.566, α 90.0, β 93.5, γ 90.0
Ba 8f 0.768 0.205 0.153
Ba 8f 0.242 0.104 0.925
Zn 8f 0.771 0.498 0.663
O 8f 0.771 0.099 0.965
O 4e 0.500 0.497 0.750
O 4e 0.500 0.096 0.750
O 8f 0.683 0.171 0.367
Ba has 6 or 7 O at 2.64–3.08 Å; Zn has 4 O at 1.97–1.99 Å.

The relaxation of Ba2ZnO3 on the coarser k-mesh, printed by the script:
step   energy/eV  volume/Å³  force/(eV/Å)  pressure/GPa  cycles
   1  -382.37076    417.585        0.0959        -0.856      12
   2  -382.39571    412.515        0.0117        -0.018      14

VASP's OSZICAR for Ba2ZnO3, on the final 5×4×2 k-mesh:
       N       E                     dE             d eps       ncg     rms          rms(c)
DAV:   1    -0.382448723101E+03   -0.38245E+03   -0.58819E+00  9448   0.241E+01    0.204E+00
DAV:   2    -0.382417643400E+03    0.31080E-01   -0.57184E-01  9888   0.128E+01    0.135E+00
DAV:   3    -0.382417536425E+03    0.10697E-03   -0.17498E-01 10184   0.276E+00    0.711E-01
DAV:   4    -0.382413770078E+03    0.37663E-02   -0.35842E-02  9960   0.137E+00    0.390E-01
DAV:   5    -0.382413954139E+03   -0.18406E-03   -0.61955E-03  9896   0.481E-01    0.123E-01
DAV:   6    -0.382413749735E+03    0.20440E-03   -0.69887E-04 10552   0.232E-01    0.555E-02
DAV:   7    -0.382413785555E+03   -0.35819E-04   -0.97651E-04 10288   0.182E-01    0.603E-02
DAV:   8    -0.382413729755E+03    0.55799E-04   -0.20392E-04  8424   0.168E-01    0.186E-02
DAV:   9    -0.382413727029E+03    0.27265E-05   -0.99317E-05  8208   0.574E-02    0.778E-03
DAV:  10    -0.382413726054E+03    0.97490E-06   -0.37369E-06  4536   0.381E-02
   1 F= -.38241373E+03 E0= -.38241373E+03  d E =-.166485E-25

Mg15ZnO16, as DFT relaxed it:
P4/mmm; a 5.929, b 5.929, c 8.380, α 90.0, β 90.0, γ 90.0
Mg 1c 0.500 0.500 0.000
Mg 1b 0.000 0.000 0.500
Mg 1d 0.500 0.500 0.500
Mg 2f 0.500 0.000 0.000
Mg 2e 0.500 0.000 0.500
Mg 8r 0.250 0.250 0.250
Zn 1a 0.000 0.000 0.000
O 2g 0.000 0.000 0.253
O 2h 0.500 0.500 0.250
O 4i 0.500 0.000 0.250
O 4j 0.253 0.253 0.000
O 4k 0.250 0.250 0.500
Mg has 6 O at 2.07–2.10 Å; Zn has 6 O at 2.12 Å.

The relaxation of Mg15ZnO16 on the coarser k-mesh, printed by the script:
step   energy/eV  volume/Å³  force/(eV/Å)  pressure/GPa  cycles
   1  -255.78018    297.652        0.0736        -1.744       7
   2   -255.7974    294.591        0.0018          0.06      10

VASP's OSZICAR for Mg15ZnO16, on the final 4×4×3 k-mesh:
       N       E                     dE             d eps       ncg     rms          rms(c)
DAV:   1    -0.255901564246E+03   -0.25590E+03   -0.49381E+00  3920   0.181E+01    0.157E+00
DAV:   2    -0.255866257663E+03    0.35307E-01   -0.19425E-01  4248   0.997E+00    0.837E-01
DAV:   3    -0.255860393600E+03    0.58641E-02   -0.30215E-02  4352   0.137E+00    0.410E-01
DAV:   4    -0.255859361576E+03    0.10320E-02   -0.27371E-03  4304   0.518E-01    0.928E-02
DAV:   5    -0.255859265261E+03    0.96315E-04   -0.20165E-04  4104   0.134E-01    0.176E-02
DAV:   6    -0.255859280610E+03   -0.15349E-04   -0.22819E-05  2840   0.345E-02    0.106E-02
DAV:   7    -0.255859276970E+03    0.36396E-05   -0.12184E-05  2120   0.429E-02
   1 F= -.25585928E+03 E0= -.25585928E+03  d E =-.196972E-19

Mg10ZnO11, as DFT relaxed it:
P-1; a 5.137, b 6.630, c 6.630, α 107.5, β 105.0, γ 97.4
Mg 2i 0.454 0.091 0.318
Mg 2i 0.909 0.182 0.138
Mg 2i 0.364 0.273 0.955
Mg 2i 0.274 0.453 0.591
Mg 2i 0.821 0.365 0.773
Zn 1b 0.000 0.000 0.500
O 2i 0.045 0.908 0.178
O 2i 0.416 0.184 0.638
O 1d 0.500 0.000 0.000
O 2i 0.318 0.363 0.273
O 2i 0.862 0.276 0.454
O 2i 0.227 0.545 0.909
Mg has 6 O at 2.08–2.10 Å; Zn has 6 O at 2.12–2.13 Å.

The relaxation of Mg10ZnO11 on the coarser k-mesh, printed by the script:
step   energy/eV  volume/Å³  force/(eV/Å)  pressure/GPa  cycles
   1  -176.37974    204.828        0.0748        -1.671       7
   2  -176.39125    202.831        0.0035         0.008      11

VASP's OSZICAR for Mg10ZnO11, on the final 5×4×4 k-mesh:
       N       E                     dE             d eps       ncg     rms          rms(c)
DAV:   1    -0.176416909355E+03   -0.17642E+03   -0.41177E+00  9812   0.254E+01    0.154E+00
DAV:   2    -0.176397102153E+03    0.19807E-01   -0.17829E-01 10280   0.162E+01    0.704E-01
DAV:   3    -0.176395996870E+03    0.11053E-02   -0.20732E-02 11600   0.183E+00    0.290E-01
DAV:   4    -0.176395400336E+03    0.59653E-03   -0.22104E-03 11448   0.801E-01    0.500E-02
DAV:   5    -0.176395401615E+03   -0.12785E-05   -0.21776E-04 10892   0.392E-01    0.164E-02
DAV:   6    -0.176395404860E+03   -0.32448E-05   -0.57571E-06  6160   0.399E-02
   1 F= -.17639540E+03 E0= -.17639540E+03  d E =-.157881E-26

BaZn2O3, as DFT relaxed it:
Immm; a 3.516, b 4.297, c 10.454, α 90.0, β 90.0, γ 90.0
Ba 2b 0.500 0.000 0.000
Zn 4j 0.500 0.000 0.689
O 2d 0.000 0.500 0.000
O 4i 0.000 0.000 0.786
Ba has 8 O at 2.78–2.84 Å; Zn has 5 O at 1.97–2.16 Å.

The relaxation of BaZn2O3 on the coarser k-mesh, printed by the script:
step  energy/eV  volume/Å³  force/(eV/Å)  pressure/GPa  cycles
   1   -74.1622     79.566        0.0332         -0.93      10
   2  -74.16448      78.97        0.0112        -0.012      12

VASP's OSZICAR for BaZn2O3, on the final 7×6×5 k-mesh:
       N       E                     dE             d eps       ncg     rms          rms(c)
DAV:   1    -0.743641976519E+02   -0.74364E+02   -0.37614E+00 14728   0.721E+01    0.292E+00
DAV:   2    -0.741547919899E+02    0.20941E+00   -0.11872E+00 13392   0.511E+01    0.502E-01
DAV:   3    -0.741675903922E+02   -0.12798E-01   -0.15204E-01 15496   0.470E+00    0.352E-01
DAV:   4    -0.741661966905E+02    0.13937E-02   -0.44531E-03 16944   0.128E+00    0.222E-01
DAV:   5    -0.741657617510E+02    0.43494E-03   -0.31400E-03 16936   0.123E+00    0.982E-02
DAV:   6    -0.741655866575E+02    0.17509E-03   -0.56259E-04 15808   0.810E-01    0.290E-02
DAV:   7    -0.741655879727E+02   -0.13152E-05   -0.17841E-04 16744   0.143E-01    0.115E-02
DAV:   8    -0.741655874097E+02    0.56300E-06   -0.57066E-06 10232   0.760E-02
   1 F= -.74165587E+02 E0= -.74165587E+02  d E =-.321898E-14

MgZn7O8, as DFT relaxed it:
P3m1; a 6.470, b 6.470, c 5.190, α 90.0, β 90.0, γ 120.0
Mg 1a 0.000 0.000 0.500
Zn 3d 0.999 0.499 0.498
Zn 3d 0.833 0.667 0.000
Zn 1b 0.333 0.667 0.998
O 1a 0.000 0.000 0.879
O 1b 0.333 0.667 0.380
O 3d 0.500 0.500 0.879
O 3d 0.835 0.669 0.381
Mg has 4 O at 1.95–1.96 Å; Zn has 4 O at 1.97–1.98 Å.

The relaxation of MgZn7O8 on the coarser k-mesh, printed by the script:
step   energy/eV  volume/Å³  force/(eV/Å)  pressure/GPa  cycles
   1  -138.69157    188.896        0.1149        -0.805      13
   2  -138.69652    187.871        0.0077         0.279      12
   3  -138.69607    188.141        0.0016         0.042      12

VASP's OSZICAR for MgZn7O8, on the final 5×4×4 k-mesh:
       N       E                     dE             d eps       ncg     rms          rms(c)
DAV:   1    -0.139017664666E+03   -0.13902E+03   -0.60593E+00  3824   0.609E+01    0.325E+00
DAV:   2    -0.138686575058E+03    0.33109E+00   -0.18661E+00  3360   0.503E+01    0.663E-01
DAV:   3    -0.138703554202E+03   -0.16979E-01   -0.18515E-01  3904   0.126E+01    0.416E-01
DAV:   4    -0.138703888332E+03   -0.33413E-03   -0.24029E-02  3888   0.573E+00    0.258E-01
DAV:   5    -0.138703431888E+03    0.45644E-03   -0.56987E-03  4064   0.212E+00    0.665E-02
DAV:   6    -0.138703426041E+03    0.58472E-05   -0.21432E-03  3592   0.132E+00    0.246E-02
DAV:   7    -0.138703431373E+03   -0.53318E-05   -0.23036E-04  3720   0.567E-01    0.139E-02
DAV:   8    -0.138703406779E+03    0.24593E-04   -0.53467E-05  3496   0.199E-01    0.697E-03
DAV:   9    -0.138703385911E+03    0.20868E-04   -0.54339E-06  1616   0.107E-01    0.341E-03
DAV:  10    -0.138703375581E+03    0.10330E-04   -0.45326E-06  1592   0.520E-02    0.153E-03
DAV:  11    -0.138703375293E+03    0.28784E-06   -0.23874E-06  1568   0.504E-02
   1 F= -.13870338E+03 E0= -.13870338E+03  d E =-.332435E-17
